# Thermal expansion and heat capacity: Fe5Pd4O2F14, polymorph S7

The nominal charges in Fe5Pd4O2F14 are Fe +2, Pd +2, O -2 and F -1.

Thermal expansion and heat capacity of polymorph S7, from harmonic phonons in the learned potential
| At 300 K | Value | Error bar | The bar covers |
| --- | --- | --- | --- |
| Volume expansion, first order (10⁻⁶/K) | 49.2 | ±8.0 | supercell, mesh and strain; the two theories |
| Volume expansion, quasi-harmonic over volume (10⁻⁶/K) | 57.2 | ±8.1 | the two theories; the fit's range |
| Grüneisen parameter, αBV/Cv | 0.56 | ±0.09 | supercell, mesh and strain; the two theories |
| Cp (J/(K mol of atoms)) | 21.01 | ±0.06 | supercell, mesh and strain; the expansion's bar |
| Vibrational entropy (J/(K mol of atoms)) | 24.61 | ±0.01 | supercell, mesh and strain |
| Static bulk modulus (GPa) | 27.7 | ±0.1 | supercell, mesh and strain |
| Bulk modulus, quasi-harmonic over volume (GPa) | 25.2 | ±0.3 | the fit's range |
| Cp (J/(g K)) | 0.524 | ±0.002 | supercell, mesh and strain; the expansion's bar |
| Debye temperature of the hot limit, from the mean square frequency (K) | 612 | not calculated | nothing |

Linear expansion of S7 at 300 K, to first order (10⁻⁶/K)
| Run | Along a | Along b | Along c | Least principal value | Middle | Greatest |
| --- | --- | --- | --- | --- | --- | --- |
| Main | 15.0 | 5.7 | 23.2 | 5.4 | 18.5 | 25.3 |
| Repeated with other settings | 15.0 | 5.8 | 22.9 | 5.5 | 17.8 | 25.9 |

Against temperature
| T (K) | Volume expansion, first order (10⁻⁶/K) | Volume expansion, quasi-harmonic over volume (10⁻⁶/K) | Cp, first order (J/(g K)) | Bulk modulus, quasi-harmonic over volume (GPa) |
| --- | --- | --- | --- | --- |
| 100 | 27.0 | 30.1 | 0.261 | 26.7 |
| 200 | 43.6 | 49.0 | 0.441 | 26.0 |
| 300 | 49.2 | 57.2 | 0.524 | 25.2 |
| 400 | 51.6 | 62.4 | 0.565 | 24.4 |
| 600 | 53.5 | 70.9 | 0.602 | 22.6 |
| 900 | 54.4 | none | 0.624 | none |

Sources of the error bar on the first-order volume expansion of S7, added in quadrature
| Source | Arithmetic | Change (10⁻⁶/K) |
| --- | --- | --- |
| supercell, mesh and strain | 49.20 − 49.24 | −0.04 |
| the two theories | 57.21 − 49.24 | 7.97 |

Limits and warnings
No bar covers anharmonicity beyond the quasi-harmonic level or the functional's error.
The potential has no spins, so magnetic order, its heat capacity and its coupling to the lattice are left out.
No separate long-range electric term is added to the phonons, so the splitting of longitudinal from transverse optical modes is missing at Γ and rough near it.
Values above room temperature assume that the phase survives. The electrons' heat capacity is left out.

Wall time and hardware
The relaxation and the phonons at rest, under strain and at each volume, with their tests, in the learned potential, for S7 (50 atoms in the cell): 327 s on one H100 and 20 CPU cores, both shared with up to five other calculations.


Relaxed in the learned potential, S7 has the same structure as S8, with no atom over 0.01 Å from its counterpart. So these values
  are that one structure's, and can't tell those polymorphs apart.

The route over volume fits a parabola to the phonons' free energy and entropy. On the same volumes, other polynomials give:
| T (K) | Fit | Volume expansion (10⁻⁶/K) | Bulk modulus (GPa) |
| --- | --- | --- | --- |
| 600 | Parabola, as above | 70.9 | 22.6 |
| 600 | Cubic | 83.6 | 19.8 |
| 600 | Quartic | 83.9 | 19.7 |
So these quasi-harmonic values hang on the fit's order, which no bar covers. The higher orders also follow the noise more, so they
  don't replace the parabola's.